# A comparison of methods: In4TeCl16

The nominal charges in In4TeCl16 are In +3, Te +4 and Cl -1.

VASP's OUTCAR for polymorph S5, relaxed in r2SCAN+D3(BJ)
  FREE ENERGIE OF THE ION-ELECTRON SYSTEM (eV)
  ---------------------------------------------------
  free  energy   TOTEN  =      -479.97271665 eV
  energy  without entropy=     -479.97271665  energy(sigma->0) =     -479.97271665
 Edisp (eV)   -3.77464
  in kB       0.23216    -2.11459     0.17768     0.00085     0.00337    -0.25126
  external pressure =       -0.57 kB  Pullay stress =        0.00 kB
 VOLUME and BASIS-vectors are now :
 -----------------------------------------------------------------------------
  energy-cutoff  :      600.00
  volume of cell :     1280.66
      direct lattice vectors                 reciprocal lattice vectors
     6.436477795 -0.000193687  0.000769073     0.155364635  0.000001171 -0.001327084
    -0.000095044 11.177595951 -0.001267436     0.000002698  0.089464671 -0.000048383
     0.152049244  0.009622118 17.800743272    -0.000006712  0.000006370  0.056177483
  length of vectors
     6.436477844 11.177596023 17.801395243     0.155370302  0.089464684  0.056177484

VASP's OUTCAR for polymorph S5, relaxed in r2SCAN+D4
  FREE ENERGIE OF THE ION-ELECTRON SYSTEM (eV)
  ---------------------------------------------------
  free  energy   TOTEN  =      -479.42462914 eV
  energy  without entropy=     -479.42462914  energy(sigma->0) =     -479.42462914
  Edisp (eV):   -3.19257
  in kB      -0.63272    -3.06481    -0.82330    -0.02024    -0.01592    -0.17656
  external pressure =       -1.51 kB  Pullay stress =        0.00 kB
 VOLUME and BASIS-vectors are now :
 -----------------------------------------------------------------------------
  energy-cutoff  :      600.00
  volume of cell :     1298.19
      direct lattice vectors                 reciprocal lattice vectors
     6.447705108  0.000026104  0.000551447     0.155094054 -0.000004001 -0.001312224
     0.000287736 11.228771696 -0.000225908    -0.000000356  0.089056935 -0.000056293
     0.151709870  0.011334733 17.930819707    -0.000004770  0.000001122  0.055769938
  length of vectors
     6.447705132 11.228771701 17.931465075     0.155099605  0.089056952  0.055769939

VASP's OUTCAR for polymorph S5, relaxed in r2SCAN+rVV10
  FREE ENERGIE OF THE ION-ELECTRON SYSTEM (eV)
  ---------------------------------------------------
  free  energy   TOTEN  =      -465.38783797 eV
  energy  without entropy=     -465.38783797  energy(sigma->0) =     -465.38783797
  in kB      -0.35648    -2.75628    -0.43715    -0.01978    -0.01656    -0.25976
  external pressure =       -1.18 kB  Pullay stress =        0.00 kB
 VOLUME and BASIS-vectors are now :
 -----------------------------------------------------------------------------
  energy-cutoff  :      600.00
  volume of cell :     1272.58
      direct lattice vectors                 reciprocal lattice vectors
     6.421204079 -0.001081585  0.007146631     0.155735295 -0.000030490 -0.001139564
     0.002131955 11.170609982 -0.007526142     0.000015211  0.089520543 -0.000119011
     0.129826159  0.023564253 17.741700140    -0.000062726  0.000037987  0.056364793
  length of vectors
     6.421208147 11.170612720 17.742190788     0.155739467  0.089520623  0.056364840

VASP's OUTCAR for polymorph S4, relaxed in r2SCAN+D3(BJ)
  FREE ENERGIE OF THE ION-ELECTRON SYSTEM (eV)
  ---------------------------------------------------
  free  energy   TOTEN  =      -479.95863106 eV
  energy  without entropy=     -479.95863106  energy(sigma->0) =     -479.95863106
 Edisp (eV)   -3.73070
  in kB      -0.84498    -3.11152    -0.74876    -0.00155     0.00072    -0.23991
  external pressure =       -1.57 kB  Pullay stress =        0.00 kB
 VOLUME and BASIS-vectors are now :
 -----------------------------------------------------------------------------
  energy-cutoff  :      600.00
  volume of cell :     1296.08
      direct lattice vectors                 reciprocal lattice vectors
     6.445823142 -0.000222268  0.008647482     0.155165625 -0.000115445 -0.019682085
     0.008613348 11.215600122  0.002119372     0.000003098  0.089161525 -0.000017695
     2.274465852  0.003479465 17.930951770    -0.000074831 -0.000010483  0.055778982
  length of vectors
     6.445828946 11.215603630 18.074629689     0.156408980  0.089161527  0.055779033

VASP's OUTCAR for polymorph S4, relaxed in r2SCAN+D4
  FREE ENERGIE OF THE ION-ELECTRON SYSTEM (eV)
  ---------------------------------------------------
  free  energy   TOTEN  =      -479.42177088 eV
  energy  without entropy=     -479.42177088  energy(sigma->0) =     -479.42177088
  Edisp (eV):   -3.20896
  in kB      -0.30646    -2.73122    -0.38166    -0.00103    -0.00566    -0.10551
  external pressure =       -1.14 kB  Pullay stress =        0.00 kB
 VOLUME and BASIS-vectors are now :
 -----------------------------------------------------------------------------
  energy-cutoff  :      600.00
  volume of cell :     1290.78
      direct lattice vectors                 reciprocal lattice vectors
     6.441135015 -0.000227999  0.001895078     0.155257899 -0.000117429 -0.019586002
     0.008596831 11.215043133  0.000906300     0.000003159  0.089165950 -0.000008236
     2.254219938  0.001570764 17.869152711    -0.000016466 -0.000004510  0.055964440
  length of vectors
     6.441135297 11.215046465 18.010778123     0.156488468  0.089165951  0.055964443

VASP's OUTCAR for polymorph S4, relaxed in r2SCAN+rVV10
  FREE ENERGIE OF THE ION-ELECTRON SYSTEM (eV)
  ---------------------------------------------------
  free  energy   TOTEN  =      -465.38221614 eV
  energy  without entropy=     -465.38221614  energy(sigma->0) =     -465.38221614
  in kB      -0.09342    -2.51293    -0.10897     0.00033    -0.00349     0.18477
  external pressure =       -0.91 kB  Pullay stress =        0.00 kB
 VOLUME and BASIS-vectors are now :
 -----------------------------------------------------------------------------
  energy-cutoff  :      600.00
  volume of cell :     1265.32
      direct lattice vectors                 reciprocal lattice vectors
     6.414322701  0.000612367  0.001492594     0.155896488  0.000138229  0.019788297
    -0.010020522 11.159211434  0.000992131    -0.000008557  0.089612058  0.000006880
    -2.243749726 -0.001571463 17.676756844    -0.000013163 -0.000005041  0.056569792
  length of vectors
     6.414322904 11.159215977 17.818589951     0.157147417  0.089612059  0.056569794

VASP's OUTCAR for polymorph S3, relaxed in r2SCAN+D3(BJ)
  FREE ENERGIE OF THE ION-ELECTRON SYSTEM (eV)
  ---------------------------------------------------
  free  energy   TOTEN  =      -479.97047798 eV
  energy  without entropy=     -479.97047798  energy(sigma->0) =     -479.97047798
 Edisp (eV)   -3.76814
  in kB      -0.24502    -2.54303    -0.31993     0.00334    -0.00673     0.22926
  external pressure =       -1.04 kB  Pullay stress =        0.00 kB
 VOLUME and BASIS-vectors are now :
 -----------------------------------------------------------------------------
  energy-cutoff  :      600.00
  volume of cell :     1282.67
      direct lattice vectors                 reciprocal lattice vectors
     6.434308852  0.000258302 -0.002894344     0.155425880  0.000110908  0.020088065
    -0.007611091 11.201103478 -0.002953767    -0.000003543  0.089276940  0.000092121
    -2.300335067 -0.018456498 17.798312310     0.000025275  0.000014834  0.056188384
  length of vectors
     6.434309509 11.201106453 17.946359050     0.156718686  0.089276988  0.056188392

VASP's OUTCAR for polymorph S3, relaxed in r2SCAN+D4
  FREE ENERGIE OF THE ION-ELECTRON SYSTEM (eV)
  ---------------------------------------------------
  free  energy   TOTEN  =      -479.42287488 eV
  energy  without entropy=     -479.42287488  energy(sigma->0) =     -479.42287488
  Edisp (eV):   -3.21002
  in kB      -0.43307    -2.86660    -0.59114     0.00661    -0.00588     0.17376
  external pressure =       -1.30 kB  Pullay stress =        0.00 kB
 VOLUME and BASIS-vectors are now :
 -----------------------------------------------------------------------------
  energy-cutoff  :      600.00
  volume of cell :     1290.16
      direct lattice vectors                 reciprocal lattice vectors
     6.439631613  0.000208541 -0.003263882     0.155298545  0.000112556  0.020051211
    -0.007704463 11.231602361 -0.003375832    -0.000002835  0.089034518  0.000095179
    -2.303248188 -0.019143341 17.838984320     0.000028413  0.000016869  0.056060690
  length of vectors
     6.439632443 11.231605510 17.987069807     0.156587681  0.089034569  0.056060700

VASP's OUTCAR for polymorph S3, relaxed in r2SCAN+rVV10
  FREE ENERGIE OF THE ION-ELECTRON SYSTEM (eV)
  ---------------------------------------------------
  free  energy   TOTEN  =      -465.38502994 eV
  energy  without entropy=     -465.38502994  energy(sigma->0) =     -465.38502994
  in kB       0.02610    -2.43971    -0.06154     0.01366    -0.00276     0.25282
  external pressure =       -0.83 kB  Pullay stress =        0.00 kB
 VOLUME and BASIS-vectors are now :
 -----------------------------------------------------------------------------
  energy-cutoff  :      600.00
  volume of cell :     1264.72
      direct lattice vectors                 reciprocal lattice vectors
     6.413249256  0.003120616  0.002699373     0.155918584  0.000187348  0.020253911
    -0.013473103 11.174532347  0.000354803    -0.000043575  0.089489149  0.000072148
    -2.292287109 -0.015343299 17.646618107    -0.000023850 -0.000001828  0.056664982
  length of vectors
     6.413250583 11.174540474 17.794885395     0.157228690  0.089489188  0.056664987

VASP's OUTCAR for polymorph S1, relaxed in r2SCAN+D3(BJ)
  FREE ENERGIE OF THE ION-ELECTRON SYSTEM (eV)
  ---------------------------------------------------
  free  energy   TOTEN  =      -479.97609810 eV
  energy  without entropy=     -479.97609810  energy(sigma->0) =     -479.97609810
 Edisp (eV)   -3.78539
  in kB       0.39190    -1.94751     0.40496     0.00079     0.00060     0.19043
  external pressure =       -0.38 kB  Pullay stress =        0.00 kB
 VOLUME and BASIS-vectors are now :
 -----------------------------------------------------------------------------
  energy-cutoff  :      600.00
  volume of cell :     1275.80
      direct lattice vectors                 reciprocal lattice vectors
     6.435293318 -0.000597968  0.003070422     0.155388733  0.000184395  0.009130500
    -0.013289422 11.169515135  0.000594195     0.000003849  0.089528907  0.009369155
    -1.040688158 -1.857338486 17.748611697    -0.000026882 -0.000003029  0.056340542
  length of vectors
     6.435294078 11.169523056 17.875848379     0.155656861  0.090017811  0.056340548

VASP's OUTCAR for polymorph S1, relaxed in r2SCAN+D4
  FREE ENERGIE OF THE ION-ELECTRON SYSTEM (eV)
  ---------------------------------------------------
  free  energy   TOTEN  =      -479.43258121 eV
  energy  without entropy=     -479.43258121  energy(sigma->0) =     -479.43258121
  Edisp (eV):   -3.18772
  in kB      -0.68898    -2.96125    -0.67157     0.00086    -0.00380     0.17540
  external pressure =       -1.44 kB  Pullay stress =        0.00 kB
 VOLUME and BASIS-vectors are now :
 -----------------------------------------------------------------------------
  energy-cutoff  :      600.00
  volume of cell :     1298.95
      direct lattice vectors                 reciprocal lattice vectors
     6.456088036  0.000693962  0.001199366     0.154890857  0.000155123  0.009073421
    -0.011083990 11.209154116 -0.002423162    -0.000011315  0.089214795  0.009288491
    -1.049604494 -1.868931613 17.949576235    -0.000010351  0.000012033  0.055712269
  length of vectors
     6.456088185 11.209159858 18.077108784     0.155156465  0.089697022  0.055712272

VASP's OUTCAR for polymorph S1, relaxed in r2SCAN+rVV10
  FREE ENERGIE OF THE ION-ELECTRON SYSTEM (eV)
  ---------------------------------------------------
  free  energy   TOTEN  =      -465.39377165 eV
  energy  without entropy=     -465.39377165  energy(sigma->0) =     -465.39377165
  in kB       0.50341    -1.92144     0.63932     0.00809     0.00934     0.16401
  external pressure =       -0.26 kB  Pullay stress =        0.00 kB
 VOLUME and BASIS-vectors are now :
 -----------------------------------------------------------------------------
  energy-cutoff  :      600.00
  volume of cell :     1265.92
      direct lattice vectors                 reciprocal lattice vectors
     6.419593617  0.000119566 -0.016780103     0.155796191  0.000175787  0.008834939
    -0.012436029 11.155513648 -0.002661180     0.000022876  0.089644037  0.009390623
    -1.000515441 -1.851809089 17.680033149     0.000147869  0.000013660  0.056570779
  length of vectors
     6.419615549 11.155520897 17.804881358     0.156046596  0.090134553  0.056570974

VASP's OUTCAR for polymorph S8, relaxed in r2SCAN+D3(BJ)
  FREE ENERGIE OF THE ION-ELECTRON SYSTEM (eV)
  ---------------------------------------------------
  free  energy   TOTEN  =      -479.98037511 eV
  energy  without entropy=     -479.98037511  energy(sigma->0) =     -479.98037511
 Edisp (eV)   -3.76252
  in kB      -0.79599    -0.76483    -0.68179     0.00000     0.00000    -0.00802
  external pressure =       -0.75 kB  Pullay stress =        0.00 kB
 VOLUME and BASIS-vectors are now :
 -----------------------------------------------------------------------------
  energy-cutoff  :      600.00
  volume of cell :     1283.99
      direct lattice vectors                 reciprocal lattice vectors
     0.478091191  0.000000000 -6.446563981     0.000096698 -0.000000000 -0.155114224
     0.000000000-11.085366527  0.000000000    -0.027828384 -0.090209015 -0.002063813
   -17.966436026  5.542683264 -0.011200308    -0.055656768 -0.000000000 -0.004127627
  length of vectors
     6.464267813 11.085366527 18.801975606     0.155114254  0.094426399  0.055809615

VASP's OUTCAR for polymorph S8, relaxed in r2SCAN+D4
  FREE ENERGIE OF THE ION-ELECTRON SYSTEM (eV)
  ---------------------------------------------------
  free  energy   TOTEN  =      -479.43589471 eV
  energy  without entropy=     -479.43589471  energy(sigma->0) =     -479.43589471
  Edisp (eV):   -3.22916
  in kB       0.18066     0.11007     0.06058    -0.00000    -0.00000     0.01651
  external pressure =        0.12 kB  Pullay stress =        0.00 kB
 VOLUME and BASIS-vectors are now :
 -----------------------------------------------------------------------------
  energy-cutoff  :      600.00
  volume of cell :     1279.32
      direct lattice vectors                 reciprocal lattice vectors
     0.477776606  0.000000000 -6.449832782     0.000064862 -0.000000000 -0.155037975
    -0.000000000-11.077742453  0.000000000    -0.027924912 -0.090271100 -0.002068561
   -17.904604326  5.538871226 -0.007490572    -0.055849825 -0.000000000 -0.004137121
  length of vectors
     6.467504418 11.077742453 18.741771705     0.155037988  0.094514291  0.056002845

VASP's OUTCAR for polymorph S8, relaxed in r2SCAN+rVV10
  FREE ENERGIE OF THE ION-ELECTRON SYSTEM (eV)
  ---------------------------------------------------
  free  energy   TOTEN  =      -465.39685216 eV
  energy  without entropy=     -465.39685216  energy(sigma->0) =     -465.39685216
  in kB       0.01038    -0.04445    -0.12643    -0.00000     0.00000     0.02440
  external pressure =       -0.05 kB  Pullay stress =        0.00 kB
 VOLUME and BASIS-vectors are now :
 -----------------------------------------------------------------------------
  energy-cutoff  :      600.00
  volume of cell :     1252.45
      direct lattice vectors                 reciprocal lattice vectors
     0.482544027  0.000000000 -6.415315345     0.000183618 -0.000000000 -0.155863172
     0.000000000-11.029203130  0.000000000    -0.028246998 -0.090668382 -0.002124669
   -17.699427854  5.514601565 -0.020851183    -0.056493995 -0.000000000 -0.004249338
  length of vectors
     6.433437628 11.029203130 18.538635644     0.155863280  0.094990329  0.056653582

VASP's OUTCAR for polymorph S2, relaxed in r2SCAN+D3(BJ)
  FREE ENERGIE OF THE ION-ELECTRON SYSTEM (eV)
  ---------------------------------------------------
  free  energy   TOTEN  =      -479.96766486 eV
  energy  without entropy=     -479.96766486  energy(sigma->0) =     -479.96766486
 Edisp (eV)   -3.76922
  in kB       0.75663    -1.78288     0.54861    -0.00258     0.00396     0.00367
  external pressure =       -0.16 kB  Pullay stress =        0.00 kB
 VOLUME and BASIS-vectors are now :
 -----------------------------------------------------------------------------
  energy-cutoff  :      600.00
  volume of cell :     1282.40
      direct lattice vectors                 reciprocal lattice vectors
     6.441142160 -0.000391501  0.003245942     0.155257266 -0.000176065 -0.010532934
     0.012716132 11.171331135  0.000701492     0.000010163  0.089515424 -0.009370592
     1.211236529  1.865561041 17.822651082    -0.000028277 -0.000003491  0.056110663
  length of vectors
     6.441142989 11.171338394 17.960910431     0.155614242  0.090004551  0.056110670

VASP's OUTCAR for polymorph S2, relaxed in r2SCAN+D4
  FREE ENERGIE OF THE ION-ELECTRON SYSTEM (eV)
  ---------------------------------------------------
  free  energy   TOTEN  =      -479.42772798 eV
  energy  without entropy=     -479.42772798  energy(sigma->0) =     -479.42772798
  Edisp (eV):   -3.20219
  in kB       0.11073    -2.20662     0.03587    -0.00317     0.00724    -0.01767
  external pressure =       -0.69 kB  Pullay stress =        0.00 kB
 VOLUME and BASIS-vectors are now :
 -----------------------------------------------------------------------------
  energy-cutoff  :      600.00
  volume of cell :     1291.40
      direct lattice vectors                 reciprocal lattice vectors
     6.451687533 -0.000419103  0.005565738     0.155007294 -0.000174338 -0.010547110
     0.012690130 11.187615362  0.001577642     0.000013865  0.089385855 -0.009341002
     1.219583629  1.869655084 17.892901893    -0.000048218 -0.000007827  0.055892188
  length of vectors
     6.451689947 11.187622671 18.031609260     0.155365805  0.089872607  0.055892209

VASP's OUTCAR for polymorph S2, relaxed in r2SCAN+rVV10
  FREE ENERGIE OF THE ION-ELECTRON SYSTEM (eV)
  ---------------------------------------------------
  free  energy   TOTEN  =      -465.38497415 eV
  energy  without entropy=     -465.38497415  energy(sigma->0) =     -465.38497415
  in kB       0.00282    -2.65937     0.04957     0.00205     0.00820    -0.01793
  external pressure =       -0.87 kB  Pullay stress =        0.00 kB
 VOLUME and BASIS-vectors are now :
 -----------------------------------------------------------------------------
  energy-cutoff  :      600.00
  volume of cell :     1265.89
      direct lattice vectors                 reciprocal lattice vectors
     6.421311624  0.001065913 -0.005102900     0.155722976 -0.000160092 -0.010663857
     0.011504155 11.151488802  0.000581367    -0.000022385  0.089674640 -0.009436428
     1.212452256  1.860484153 17.677357867     0.000044953 -0.000002995  0.056566772
  length of vectors
     6.421313740 11.151494752 17.816296554     0.156087759  0.090169772  0.056566790

VASP's OUTCAR for polymorph S7, relaxed in r2SCAN+D3(BJ)
  FREE ENERGIE OF THE ION-ELECTRON SYSTEM (eV)
  ---------------------------------------------------
  free  energy   TOTEN  =      -479.96600899 eV
  energy  without entropy=     -479.96600899  energy(sigma->0) =     -479.96600899
 Edisp (eV)   -3.77278
  in kB       0.72008    -1.58364     0.88635    -0.02005    -0.00259    -0.22981
  external pressure =        0.01 kB  Pullay stress =        0.00 kB
 VOLUME and BASIS-vectors are now :
 -----------------------------------------------------------------------------
  energy-cutoff  :      600.00
  volume of cell :     1281.37
      direct lattice vectors                 reciprocal lattice vectors
     6.433387921 -0.001347105  0.002268706     0.155442843 -0.000004273 -0.010628944
     0.000276586 11.192866007 -0.000455129     0.000022043  0.089342237 -0.009457099
     1.216858756  1.883363562 17.795176235    -0.000019817  0.000002286  0.056196117
  length of vectors
     6.433388462 11.192866020 17.935888625     0.155805815  0.089841374  0.056196121

VASP's OUTCAR for polymorph S7, relaxed in r2SCAN+D4
  FREE ENERGIE OF THE ION-ELECTRON SYSTEM (eV)
  ---------------------------------------------------
  free  energy   TOTEN  =      -479.41998571 eV
  energy  without entropy=     -479.41998571  energy(sigma->0) =     -479.41998571
  Edisp (eV):   -3.21374
  in kB      -0.42023    -2.94103    -0.58932     0.05626     0.03406    -0.13573
  external pressure =       -1.32 kB  Pullay stress =        0.00 kB
 VOLUME and BASIS-vectors are now :
 -----------------------------------------------------------------------------
  energy-cutoff  :      600.00
  volume of cell :     1288.51
      direct lattice vectors                 reciprocal lattice vectors
     6.438405220 -0.000258281  0.002709649     0.155322430 -0.000033008 -0.010611213
     0.002173911 11.216571270 -0.003070627     0.000007537  0.089151226 -0.009411287
     1.219336011  1.883422990 17.842263809    -0.000023587  0.000015348  0.056046691
  length of vectors
     6.438405796 11.216571901 17.982781773     0.155684476  0.089646604  0.056046698

VASP's OUTCAR for polymorph S7, relaxed in r2SCAN+rVV10
  FREE ENERGIE OF THE ION-ELECTRON SYSTEM (eV)
  ---------------------------------------------------
  free  energy   TOTEN  =      -465.38074851 eV
  energy  without entropy=     -465.38074851  energy(sigma->0) =     -465.38074851
  in kB       0.04714    -2.49825    -0.03980     0.05823     0.03647    -0.21198
  external pressure =       -0.83 kB  Pullay stress =        0.00 kB
 VOLUME and BASIS-vectors are now :
 -----------------------------------------------------------------------------
  energy-cutoff  :      600.00
  volume of cell :     1263.10
      direct lattice vectors                 reciprocal lattice vectors
     6.411990506 -0.000666708 -0.007285294     0.155945490 -0.000055050 -0.010838584
     0.003771114 11.161161282 -0.002429876    -0.000001544  0.089594331 -0.009558033
     1.227229193  1.882710546 17.647804669     0.000064377  0.000012313  0.056658481
  length of vectors
     6.411994680 11.161162184 17.790326026     0.156321700  0.090102720  0.056658519

VASP's OUTCAR for polymorph S6, relaxed in r2SCAN+D3(BJ)
  FREE ENERGIE OF THE ION-ELECTRON SYSTEM (eV)
  ---------------------------------------------------
  free  energy   TOTEN  =      -479.96256983 eV
  energy  without entropy=     -479.96256983  energy(sigma->0) =     -479.96256983
 Edisp (eV)   -3.73989
  in kB      -1.55408    -3.85599    -1.56629    -0.00278     0.00441    -0.21445
  external pressure =       -2.33 kB  Pullay stress =        0.00 kB
 VOLUME and BASIS-vectors are now :
 -----------------------------------------------------------------------------
  energy-cutoff  :      600.00
  volume of cell :     1293.09
      direct lattice vectors                 reciprocal lattice vectors
     6.444380549  0.000237821  0.004184500     0.155180639 -0.000137379 -0.010290101
     0.010032610 11.202214093  0.001741110     0.000002736  0.089269508 -0.009287576
     1.189475084  1.863636272 17.913086861    -0.000036250 -0.000008645  0.055828414
  length of vectors
     6.444381912 11.202218721 18.049007508     0.155521496  0.089751346  0.055828426

VASP's OUTCAR for polymorph S6, relaxed in r2SCAN+D4
  FREE ENERGIE OF THE ION-ELECTRON SYSTEM (eV)
  ---------------------------------------------------
  free  energy   TOTEN  =      -479.42175973 eV
  energy  without entropy=     -479.42175973  energy(sigma->0) =     -479.42175973
  Edisp (eV):   -3.18206
  in kB      -0.51201    -2.79219    -0.51143    -0.00531     0.00239    -0.21125
  external pressure =       -1.27 kB  Pullay stress =        0.00 kB
 VOLUME and BASIS-vectors are now :
 -----------------------------------------------------------------------------
  energy-cutoff  :      600.00
  volume of cell :     1301.39
      direct lattice vectors                 reciprocal lattice vectors
     6.453090375  0.000417468  0.004484873     0.154971650 -0.000139768 -0.010258059
     0.010357921 11.216176614  0.003657350     0.000000673  0.089159963 -0.009267395
     1.191946294  1.869023917 17.981633452    -0.000038652 -0.000018100  0.055616744
  length of vectors
     6.453091947 11.216181993 18.117757256     0.155310849  0.089640301  0.055616760

VASP's OUTCAR for polymorph S6, relaxed in r2SCAN+rVV10
  FREE ENERGIE OF THE ION-ELECTRON SYSTEM (eV)
  ---------------------------------------------------
  free  energy   TOTEN  =      -465.38400845 eV
  energy  without entropy=     -465.38400845  energy(sigma->0) =     -465.38400845
  in kB       0.18646    -2.32119     0.19452    -0.01123    -0.00523    -0.18606
  external pressure =       -0.65 kB  Pullay stress =        0.00 kB
 VOLUME and BASIS-vectors are now :
 -----------------------------------------------------------------------------
  energy-cutoff  :      600.00
  volume of cell :     1263.89
      direct lattice vectors                 reciprocal lattice vectors
     6.414545135  0.000541058 -0.009549912     0.155879984 -0.000121402 -0.010562521
     0.008632703 11.151456571 -0.000770473    -0.000021570  0.089673751 -0.009407514
     1.198575953  1.853710950 17.667085663     0.000084260  0.000003845  0.056596311
  length of vectors
     6.414552267 11.151459940 17.804458554     0.156237483  0.090165866  0.056596374

VASP's OUTCAR for polymorph S17, relaxed in r2SCAN+D3(BJ)
  FREE ENERGIE OF THE ION-ELECTRON SYSTEM (eV)
  ---------------------------------------------------
  free  energy   TOTEN  =      -479.81466320 eV
  energy  without entropy=     -479.81466320  energy(sigma->0) =     -479.81466320
 Edisp (eV)   -3.83250
  in kB      -0.26975    -2.80811    -0.30701     0.00195     0.00532     0.09940
  external pressure =       -1.13 kB  Pullay stress =        0.00 kB
 VOLUME and BASIS-vectors are now :
 -----------------------------------------------------------------------------
  energy-cutoff  :      600.00
  volume of cell :     1240.52
      direct lattice vectors                 reciprocal lattice vectors
     6.405133802 -0.000672581 -0.007523984     0.156102601 -0.000236076 -0.018845416
     0.015785011 11.213490297 -0.009718665     0.000000674  0.089171888 -0.007397159
     2.086841498  1.432435403 17.268030753     0.000068017  0.000050084  0.057898108
  length of vectors
     6.405138256 11.213505618 17.452554676     0.157236216  0.089478174  0.057898170

VASP's OUTCAR for polymorph S17, relaxed in r2SCAN+D4
  FREE ENERGIE OF THE ION-ELECTRON SYSTEM (eV)
  ---------------------------------------------------
  free  energy   TOTEN  =      -479.25844602 eV
  energy  without entropy=     -479.25844602  energy(sigma->0) =     -479.25844602
  Edisp (eV):   -3.24780
  in kB       0.02781    -2.43491    -0.10549     0.00533    -0.00080     0.09147
  external pressure =       -0.84 kB  Pullay stress =        0.00 kB
 VOLUME and BASIS-vectors are now :
 -----------------------------------------------------------------------------
  energy-cutoff  :      600.00
  volume of cell :     1251.24
      direct lattice vectors                 reciprocal lattice vectors
     6.417604708 -0.000676119 -0.004008003     0.155809589 -0.000238132 -0.018833412
     0.015811839 11.230260843 -0.011184737     0.000004792  0.089037802 -0.007347624
     2.100371744  1.432341931 17.358351100     0.000035979  0.000057316  0.057600076
  length of vectors
     6.417605996 11.230277544 17.543532078     0.156943883  0.089340460  0.057600115

VASP's OUTCAR for polymorph S17, relaxed in r2SCAN+rVV10
  FREE ENERGIE OF THE ION-ELECTRON SYSTEM (eV)
  ---------------------------------------------------
  free  energy   TOTEN  =      -465.20416284 eV
  energy  without entropy=     -465.20416284  energy(sigma->0) =     -465.20416284
  in kB      -0.32171    -3.03605    -0.48239    -0.03303    -0.04206     0.01416
  external pressure =       -1.28 kB  Pullay stress =        0.00 kB
 VOLUME and BASIS-vectors are now :
 -----------------------------------------------------------------------------
  energy-cutoff  :      600.00
  volume of cell :     1222.66
      direct lattice vectors                 reciprocal lattice vectors
     6.383493275 -0.000193906 -0.014066545     0.156610965 -0.000269222 -0.019543475
     0.017210890 11.189109680 -0.016216982    -0.000014187  0.089361521 -0.007670183
     2.137812482  1.469035184 17.111050462     0.000128732  0.000084471  0.058418430
  length of vectors
     6.383508776 11.189134669 17.306540801     0.157825898  0.089690096  0.058418633

VASP's OUTCAR for TeCl4, relaxed in r2SCAN+D3(BJ)
  FREE ENERGIE OF THE ION-ELECTRON SYSTEM (eV)
  ---------------------------------------------------
  free  energy   TOTEN  =      -429.54509201 eV
  energy  without entropy=     -429.54509201  energy(sigma->0) =     -429.54509201
 Edisp (eV)   -3.89627
  in kB      -0.07992    -0.04856    -0.10537    -0.00000    -0.00000    -0.01308
  external pressure =       -0.08 kB  Pullay stress =        0.00 kB
 VOLUME and BASIS-vectors are now :
 -----------------------------------------------------------------------------
  energy-cutoff  :      600.00
  volume of cell :     1184.59
      direct lattice vectors                 reciprocal lattice vectors
     8.428718901 -5.225728099  0.000725275     0.059324817 -0.095680447 -0.044404640
     8.428718901  5.225728099  0.000725275     0.059318418  0.095680447  0.029960738
     1.637100363 -5.225728099 13.447258662    -0.000006399 -0.000000000  0.074365378
  length of vectors
     9.917234343  9.917234343 14.519541911     0.121020469  0.116494929  0.074365378

VASP's OUTCAR for TeCl4, relaxed in r2SCAN+D4
  FREE ENERGIE OF THE ION-ELECTRON SYSTEM (eV)
  ---------------------------------------------------
  free  energy   TOTEN  =      -429.03587989 eV
  energy  without entropy=     -429.03587989  energy(sigma->0) =     -429.03587989
  Edisp (eV):   -3.33589
  in kB      -0.39569    -0.35128    -0.42582     0.00000    -0.00000    -0.00088
  external pressure =       -0.39 kB  Pullay stress =        0.00 kB
 VOLUME and BASIS-vectors are now :
 -----------------------------------------------------------------------------
  energy-cutoff  :      600.00
  volume of cell :     1201.35
      direct lattice vectors                 reciprocal lattice vectors
     8.468815880 -5.249726529  0.001756514     0.059049299 -0.095243056 -0.044202478
     8.468815880  5.249726529  0.001756514     0.059033948  0.095243056  0.029812333
     1.646528408 -5.249726529 13.511150869    -0.000015351 -0.000000000  0.074014811
  length of vectors
     9.963958758  9.963958758 14.588416029     0.120465425  0.115952671  0.074014812

VASP's OUTCAR for TeCl4, relaxed in r2SCAN+rVV10
  FREE ENERGIE OF THE ION-ELECTRON SYSTEM (eV)
  ---------------------------------------------------
  free  energy   TOTEN  =      -417.07509746 eV
  energy  without entropy=     -417.07509746  energy(sigma->0) =     -417.07509746
  in kB      -0.10341     0.03316    -0.20902     0.00000    -0.00000     0.04486
  external pressure =       -0.09 kB  Pullay stress =        0.00 kB
 VOLUME and BASIS-vectors are now :
 -----------------------------------------------------------------------------
  energy-cutoff  :      600.00
  volume of cell :     1163.89
      direct lattice vectors                 reciprocal lattice vectors
     8.379530424 -5.193801031  0.016537625     0.059757104 -0.096268609 -0.044533298
     8.379530424  5.193801031  0.016537625     0.059609507  0.096268609  0.030253366
     1.600006127 -5.193801031 13.374525561    -0.000147597 -0.000000000  0.074786665
  length of vectors
     9.858619212  9.858619212 14.436534305     0.121744697  0.117201556  0.074786810

VASP's OUTCAR for InCl3, relaxed in r2SCAN+D3(BJ)
  FREE ENERGIE OF THE ION-ELECTRON SYSTEM (eV)
  ---------------------------------------------------
  free  energy   TOTEN  =       -93.30611962 eV
  energy  without entropy=      -93.30611962  energy(sigma->0) =      -93.30611962
 Edisp (eV)   -0.79053
  in kB      -0.33237    -0.35250    -0.40105     0.00000     0.00000    -0.00262
  external pressure =       -0.36 kB  Pullay stress =        0.00 kB
 VOLUME and BASIS-vectors are now :
 -----------------------------------------------------------------------------
  energy-cutoff  :      600.00
  volume of cell :      212.71
      direct lattice vectors                 reciprocal lattice vectors
    -2.096614433 -0.000000000  5.953726510     0.000075171  0.000000000  0.167988503
     3.213729129 -5.559306338 -0.001438071     0.155607017 -0.089939278  0.054797263
     3.213729129  5.559306338 -0.001438071     0.155607017  0.089939278  0.054797263
  length of vectors
     6.312103567  6.421366206  6.421366206     0.167988520  0.187897199  0.187897199

VASP's OUTCAR for InCl3, relaxed in r2SCAN+D4
  FREE ENERGIE OF THE ION-ELECTRON SYSTEM (eV)
  ---------------------------------------------------
  free  energy   TOTEN  =       -93.18442577 eV
  energy  without entropy=      -93.18442577  energy(sigma->0) =      -93.18442577
  Edisp (eV):   -0.66058
  in kB      -0.35759    -0.34587    -0.35044     0.00000     0.00000     0.01712
  external pressure =       -0.35 kB  Pullay stress =        0.00 kB
 VOLUME and BASIS-vectors are now :
 -----------------------------------------------------------------------------
  energy-cutoff  :      600.00
  volume of cell :      215.10
      direct lattice vectors                 reciprocal lattice vectors
    -2.099204406 -0.000000000  5.993720678     0.000009094  0.000000000  0.166844460
     3.221279118 -5.570409815 -0.000175571     0.155220807 -0.089760003  0.054363595
     3.221279118  5.570409815 -0.000175571     0.155220807  0.089760003  0.054363595
  length of vectors
     6.350696552  6.434757547  6.434757547     0.166844460  0.187365305  0.187365305

VASP's OUTCAR for InCl3, relaxed in r2SCAN+rVV10
  FREE ENERGIE OF THE ION-ELECTRON SYSTEM (eV)
  ---------------------------------------------------
  free  energy   TOTEN  =       -90.45177130 eV
  energy  without entropy=      -90.45177130  energy(sigma->0) =      -90.45177130
  in kB       0.13493     0.11027    -0.13093     0.00000     0.00000    -0.06974
  external pressure =        0.04 kB  Pullay stress =        0.00 kB
 VOLUME and BASIS-vectors are now :
 -----------------------------------------------------------------------------
  energy-cutoff  :      600.00
  volume of cell :      209.85
      direct lattice vectors                 reciprocal lattice vectors
    -2.084210700  0.000000000  5.911284542     0.000085019 -0.000000000  0.169197945
     3.203324469 -5.542125437 -0.001609613     0.156115499 -0.090218095  0.055043467
     3.203324469  5.542125437 -0.001609613     0.156115499  0.090218095  0.055043467
  length of vectors
     6.267951753  6.401284605  6.401284605     0.169197966  0.188523572  0.188523572

VASP's OUTCAR for TeCl4 gas, relaxed in r2SCAN+D3(BJ)
  FREE ENERGIE OF THE ION-ELECTRON SYSTEM (eV)
  ---------------------------------------------------
  free  energy   TOTEN  =       -52.58499314 eV
  energy  without entropy=      -52.58499314  energy(sigma->0) =      -52.58499314
 Edisp (eV)   -0.07298
  in kB      -0.02344    -0.01451    -0.01378    -0.00232    -0.00164     0.00321
  external pressure =       -0.02 kB  Pullay stress =        0.00 kB
 VOLUME and BASIS-vectors are now :
 -----------------------------------------------------------------------------
  energy-cutoff  :      600.00
  volume of cell :     2841.94
      direct lattice vectors                 reciprocal lattice vectors
    13.488920000 -0.000000000  0.000000000     0.074134920 -0.000000000 -0.000000000
     0.000000000 14.293740000 -0.000000000     0.000000000  0.069960696 -0.000000000
     0.000000000  0.000000000 14.739810000    -0.000000000  0.000000000  0.067843480
  length of vectors
    13.488920000 14.293740000 14.739810000     0.074134920  0.069960696  0.067843480

VASP's OUTCAR for TeCl4 gas, relaxed in r2SCAN+D4
  FREE ENERGIE OF THE ION-ELECTRON SYSTEM (eV)
  ---------------------------------------------------
  free  energy   TOTEN  =       -52.57552643 eV
  energy  without entropy=      -52.57552643  energy(sigma->0) =      -52.57552643
  Edisp (eV):   -0.06352
  in kB      -0.02318    -0.01366    -0.01278    -0.00244    -0.00208     0.00354
  external pressure =       -0.02 kB  Pullay stress =        0.00 kB
 VOLUME and BASIS-vectors are now :
 -----------------------------------------------------------------------------
  energy-cutoff  :      600.00
  volume of cell :     2841.94
      direct lattice vectors                 reciprocal lattice vectors
    13.488920000 -0.000000000  0.000000000     0.074134920 -0.000000000 -0.000000000
     0.000000000 14.293740000 -0.000000000     0.000000000  0.069960696 -0.000000000
     0.000000000  0.000000000 14.739810000    -0.000000000  0.000000000  0.067843480
  length of vectors
    13.488920000 14.293740000 14.739810000     0.074134920  0.069960696  0.067843480

VASP's OUTCAR for TeCl4 gas, relaxed in r2SCAN+rVV10
  FREE ENERGIE OF THE ION-ELECTRON SYSTEM (eV)
  ---------------------------------------------------
  free  energy   TOTEN  =       -50.98465231 eV
  energy  without entropy=      -50.98465231  energy(sigma->0) =      -50.98465231
  in kB      -0.01376    -0.04402    -0.04207     0.00312    -0.00603    -0.00548
  external pressure =       -0.03 kB  Pullay stress =        0.00 kB
 VOLUME and BASIS-vectors are now :
 -----------------------------------------------------------------------------
  energy-cutoff  :      600.00
  volume of cell :     2841.94
      direct lattice vectors                 reciprocal lattice vectors
    13.488920000 -0.000000000  0.000000000     0.074134920 -0.000000000 -0.000000000
     0.000000000 14.293740000 -0.000000000     0.000000000  0.069960696 -0.000000000
     0.000000000  0.000000000 14.739810000    -0.000000000  0.000000000  0.067843480
  length of vectors
    13.488920000 14.293740000 14.739810000     0.074134920  0.069960696  0.067843480

VASP's OUTCAR for In2Cl6 gas, relaxed in r2SCAN+D3(BJ)
  FREE ENERGIE OF THE ION-ELECTRON SYSTEM (eV)
  ---------------------------------------------------
  free  energy   TOTEN  =       -91.11415703 eV
  energy  without entropy=      -91.11415703  energy(sigma->0) =      -91.11415703
 Edisp (eV)   -0.13975
  in kB      -0.03313    -0.03631    -0.03761    -0.00043     0.00089     0.00041
  external pressure =       -0.04 kB  Pullay stress =        0.00 kB
 VOLUME and BASIS-vectors are now :
 -----------------------------------------------------------------------------
  energy-cutoff  :      600.00
  volume of cell :     3885.68
      direct lattice vectors                 reciprocal lattice vectors
    14.754390000  0.000000000  0.000000000     0.067776438 -0.000000000 -0.000000000
     0.000000000 15.768960000 -0.000000000     0.000000000  0.063415723  0.000000000
     0.000000000 -0.000000000 16.701030000     0.000000000  0.000000000  0.059876547
  length of vectors
    14.754390000 15.768960000 16.701030000     0.067776438  0.063415723  0.059876547

VASP's OUTCAR for In2Cl6 gas, relaxed in r2SCAN+D4
  FREE ENERGIE OF THE ION-ELECTRON SYSTEM (eV)
  ---------------------------------------------------
  free  energy   TOTEN  =       -91.09438654 eV
  energy  without entropy=      -91.09438654  energy(sigma->0) =      -91.09438654
  Edisp (eV):   -0.11996
  in kB      -0.03737    -0.03916    -0.04203    -0.00043     0.00084     0.00039
  external pressure =       -0.04 kB  Pullay stress =        0.00 kB
 VOLUME and BASIS-vectors are now :
 -----------------------------------------------------------------------------
  energy-cutoff  :      600.00
  volume of cell :     3885.68
      direct lattice vectors                 reciprocal lattice vectors
    14.754390000  0.000000000  0.000000000     0.067776438 -0.000000000 -0.000000000
     0.000000000 15.768960000 -0.000000000     0.000000000  0.063415723  0.000000000
     0.000000000 -0.000000000 16.701030000     0.000000000  0.000000000  0.059876547
  length of vectors
    14.754390000 15.768960000 16.701030000     0.067776438  0.063415723  0.059876547

VASP's OUTCAR for In2Cl6 gas, relaxed in r2SCAN+rVV10
  FREE ENERGIE OF THE ION-ELECTRON SYSTEM (eV)
  ---------------------------------------------------
  free  energy   TOTEN  =       -88.14396289 eV
  energy  without entropy=      -88.14396289  energy(sigma->0) =      -88.14396289
  in kB      -0.02282    -0.02694    -0.00526    -0.00026     0.00178    -0.00039
  external pressure =       -0.02 kB  Pullay stress =        0.00 kB
 VOLUME and BASIS-vectors are now :
 -----------------------------------------------------------------------------
  energy-cutoff  :      600.00
  volume of cell :     3885.68
      direct lattice vectors                 reciprocal lattice vectors
    14.754390000  0.000000000 -0.000000000     0.067776438 -0.000000000 -0.000000000
     0.000000000 15.768960000 -0.000000000     0.000000000  0.063415723  0.000000000
     0.000000000 -0.000000000 16.701030000     0.000000000  0.000000000  0.059876547
  length of vectors
    14.754390000 15.768960000 16.701030000     0.067776438  0.063415723  0.059876547

VASP's OUTCAR for InCl3 gas, relaxed in r2SCAN+D3(BJ)
  FREE ENERGIE OF THE ION-ELECTRON SYSTEM (eV)
  ---------------------------------------------------
  free  energy   TOTEN  =       -44.87905340 eV
  energy  without entropy=      -44.87905340  energy(sigma->0) =      -44.87905340
 Edisp (eV)   -0.03640
  in kB      -0.01509    -0.01411    -0.01434    -0.00103     0.00112     0.00079
  external pressure =       -0.01 kB  Pullay stress =        0.00 kB
 VOLUME and BASIS-vectors are now :
 -----------------------------------------------------------------------------
  energy-cutoff  :      600.00
  volume of cell :     3040.03
      direct lattice vectors                 reciprocal lattice vectors
    14.284060000 -0.000000000 -0.000000000     0.070008107 -0.000000000 -0.000000000
     0.000000000 14.521920000  0.000000000     0.000000000  0.068861418 -0.000000000
     0.000000000  0.000000000 14.655560000     0.000000000 -0.000000000  0.068233490
  length of vectors
    14.284060000 14.521920000 14.655560000     0.070008107  0.068861418  0.068233490

VASP's OUTCAR for InCl3 gas, relaxed in r2SCAN+D4
  FREE ENERGIE OF THE ION-ELECTRON SYSTEM (eV)
  ---------------------------------------------------
  free  energy   TOTEN  =       -44.87439202 eV
  energy  without entropy=      -44.87439202  energy(sigma->0) =      -44.87439202
  Edisp (eV):   -0.03174
  in kB      -0.01505    -0.01407    -0.01427    -0.00105     0.00116     0.00083
  external pressure =       -0.01 kB  Pullay stress =        0.00 kB
 VOLUME and BASIS-vectors are now :
 -----------------------------------------------------------------------------
  energy-cutoff  :      600.00
  volume of cell :     3040.03
      direct lattice vectors                 reciprocal lattice vectors
    14.284060000 -0.000000000 -0.000000000     0.070008107 -0.000000000 -0.000000000
     0.000000000 14.521920000  0.000000000     0.000000000  0.068861418 -0.000000000
     0.000000000  0.000000000 14.655560000     0.000000000 -0.000000000  0.068233490
  length of vectors
    14.284060000 14.521920000 14.655560000     0.070008107  0.068861418  0.068233490

VASP's OUTCAR for InCl3 gas, relaxed in r2SCAN+rVV10
  FREE ENERGIE OF THE ION-ELECTRON SYSTEM (eV)
  ---------------------------------------------------
  free  energy   TOTEN  =       -43.37403660 eV
  energy  without entropy=      -43.37403660  energy(sigma->0) =      -43.37403660
  in kB      -0.01337    -0.01320    -0.01289    -0.00045     0.00014     0.00061
  external pressure =       -0.01 kB  Pullay stress =        0.00 kB
 VOLUME and BASIS-vectors are now :
 -----------------------------------------------------------------------------
  energy-cutoff  :      600.00
  volume of cell :     3040.03
      direct lattice vectors                 reciprocal lattice vectors
    14.284060000 -0.000000000 -0.000000000     0.070008107 -0.000000000 -0.000000000
     0.000000000 14.521920000  0.000000000     0.000000000  0.068861418 -0.000000000
     0.000000000  0.000000000 14.655560000     0.000000000 -0.000000000  0.068233490
  length of vectors
    14.284060000 14.521920000 14.655560000     0.070008107  0.068861418  0.068233490
